# HSE06 in a strained film for S8: Bi3SbW3I32

Its self-consistent runs, the preliminary ones and those for corrections included. Energies and band edges depend on the cutoff and k-points, and different programs and functionals share no zero. A gap that is reported also takes in k-points off these meshes
| Program | Functional | Cutoff (eV) | Cell | Å³/atom | k-points | Energy (eV) | Band edges on its mesh (eV) | Pressure (GPa) | Largest force (eV/Å) |
| --- | --- | --- | --- | --- | --- | --- | --- | --- | --- |
| Our DFT code | r2scan+rvv10 | 500 | Bi3W3Sb1I32 | 41.312 | 22 | −315741.96740 | 5.1371 5.4240 | −0.093 | 0.0015 |
| Our DFT code | r2scan+rvv10 | 500 | Bi3W3Sb1I32 | 41.728 | 22 | −315741.94519 | 4.9954 5.3050 | −0.202 | 0.0017 |
| Our DFT code | r2scan+rvv10 | 500 | Bi3W3Sb1I32 | 41.728 | 22 | −315741.94759 | 4.9886 5.3079 | −0.209 | 0.0017 |
| Our DFT code | r2scan+rvv10 | 500 | Bi3W3Sb1I32 | 41.728 | 22 | −315741.94984 | 5.0136 5.2915 | −0.195 | 0.0025 |
| Our DFT code | r2scan+rvv10 | 500 | Bi3W3Sb1I32 | 41.312 | 22 | −315741.96685 | 5.1370 5.4257 | −0.087 | 0.0009 |
| Our DFT code | r2scan+rvv10 | 500 | Bi3W3Sb1I32 | 41.312 | 22 | −315741.96691 | 5.1349 5.4209 | −0.088 | 0.0017 |
| Our DFT code | r2scan+rvv10 | 500 | Bi3W3Sb1I32 | 41.312 | 22 | −315741.96548 | 5.1473 5.4240 | −0.089 | 0.0020 |
| Our DFT code | r2scan+rvv10 | 500 | Bi3W3Sb1I32 | 41.014 | 22 | −315741.96895 | 5.2506 5.5067 | 0.000 | 0.0011 |
| Our DFT code | r2scan+rvv10 | 500 | Bi3W3Sb1I32 | 41.613 | 22 | −315741.95228 | 5.0244 5.3432 | −0.177 | 0.0011 |
| Our DFT code | hse06 | 500 | Bi3W3Sb1I32 | 41.312 | 3 | −315414.51788 | 4.8690 5.4941 |  |  |
| Our DFT code | hse06 (U for its start only) | 500 | Bi3W3Sb1I32 | 41.312 | 3 | −315414.52558 | 4.8690 5.4941 |  |  |
| Our DFT code | r2scan+rvv10 | 500 | Bi3W3Sb1I32 | 41.014 | 10 | −315741.96764 | 5.2508 5.6013 |  |  |
| Our DFT code | r2scan+rvv10 | 500 | Bi3W3Sb1I32 | 41.312 | 10 | −315741.96623 | 5.1373 5.5156 |  |  |
| Our DFT code | r2scan+rvv10 | 500 | Bi3W3Sb1I32 | 41.613 | 10 | −315741.95116 | 5.0246 5.4313 |  |  |
| Our DFT code | hse06 | 500 | Bi3W3Sb1I32 | 41.014 | 3 | −315414.45348 | 4.9974 5.5664 |  |  |
| Our DFT code | hse06 | 500 | Bi3W3Sb1I32 | 41.312 | 3 | −315414.52297 | 4.8827 5.4867 |  |  |
| Our DFT code | hse06 | 500 | Bi3W3Sb1I32 | 41.613 | 3 | −315414.58091 | 4.7692 5.4085 |  |  |
